# A shear to the peak of the stress for S179: NaInAgHgO2

Its self-consistent runs, the preliminary ones and those for corrections included. Energies and band edges depend on the cutoff and k-points, and different programs and functionals share no zero
| Program | Functional | Cutoff (eV) | Cell | Å³/atom | k-points | Energy (eV) | Pressure (GPa) | Largest force (eV/Å) |
| --- | --- | --- | --- | --- | --- | --- | --- | --- |
| Our DFT code | r2scan+rvv10 | 500 | Na4Ag4Hg4In4O8 | 15.551 | 35 | −118653.24055 | −0.002 | 0.0030 |
| Our DFT code | r2scan+rvv10 | 500 | Na4Ag4Hg4In4O8 | 15.551 | 75 | −118653.25211 | −0.008 | 0.0591 |
| Our DFT code | r2scan+rvv10 | 500 | Na4Ag4Hg4In4O8 | 15.551 | 60 | −118653.24470 | 0.077 | 0.0009 |
| Our DFT code | r2scan+rvv10 | 500 | Na4Ag4Hg4In4O8 | 15.707 | 60 | −118653.23024 | −0.724 | 0.0006 |
| Our DFT code | r2scan+rvv10 | 500 | Na4Ag4Hg4In4O8 | 15.707 | 60 | −118653.23055 | −0.735 | 0.0004 |
| Our DFT code | r2scan+rvv10 | 500 | Na4Ag4Hg4In4O8 | 15.707 | 60 | −118653.23239 | −0.672 | 0.0015 |
| Our DFT code | r2scan+rvv10 | 500 | Na4Ag4Hg4In4O8 | 15.567 | 60 | −118653.24491 | −0.003 | 0.0015 |
| Our DFT code | r2scan+rvv10 | 500 | Na4Ag4Hg4In4O8 | 15.615 | 60 | −118653.20455 | −0.084 | 0.0001 |
| Our DFT code | r2scan+rvv10 | 500 | Na4Ag4Hg4In4O8 | 15.600 | 60 | −118653.20508 | 0.001 | 0.0019 |
| Our DFT code | r2scan+rvv10 | 500 | Na4Ag4Hg4In4O8 | 15.583 | 60 | −118653.23433 | −0.066 | 0.0010 |
| Our DFT code | r2scan+rvv10 | 500 | Na4Ag4Hg4In4O8 | 15.570 | 60 | −118653.23438 | 0.001 | 0.0020 |
| Our DFT code | r2scan+rvv10 | 500 | Na4Ag4Hg4In4O8 | 15.574 | 60 | −118653.21925 | 0.026 | 0.0002 |
| Our DFT code | r2scan+rvv10 | 500 | Na4Ag4Hg4In4O8 | 15.579 | 60 | −118653.21929 | 0.003 | 0.0005 |
| Our DFT code | r2scan+rvv10 | 500 | Na4Ag4Hg4In4O8 | 15.587 | 60 | −118653.20497 | 0.065 | 0.0013 |
| Our DFT code | r2scan+rvv10 | 500 | Na4Ag4Hg4In4O8 | 15.601 | 60 | −118653.20507 | −0.002 | 0.0017 |
